# More states and competing phases in DFT: EuAs3W3O18

DFT here is VASP in r²SCAN+rVV10.

S4, as DFT relaxed it:
C2; a 6.452, b 13.387, c 15.328, α 90.0, β 90.5, γ 90.0
Eu 2b 0.000 0.018 0.500
Eu 2a 0.000 0.047 0.000
As 4c 0.263 0.347 0.337
As 4c 0.736 0.364 0.162
As 4c 0.753 0.096 0.211
W 4c 0.238 0.055 0.264
W 4c 0.755 0.272 0.381
W 4c 0.242 0.296 0.113
O 4c 0.539 0.284 0.140
O 4c 0.949 0.026 0.252
O 4c 0.051 0.287 0.375
O 4c 0.941 0.310 0.115
O 4c 0.460 0.263 0.348
O 4c 0.533 0.045 0.251
O 4c 0.702 0.374 0.449
O 4c 0.709 0.483 0.127
O 4c 0.298 0.452 0.392
O 4c 0.220 0.071 0.376
O 4c 0.773 0.167 0.447
O 4c 0.220 0.174 0.216
O 4c 0.224 0.366 0.229
O 4c 0.765 0.095 0.105
O 4c 0.787 0.207 0.260
O 4c 0.757 0.395 0.271
O 4c 0.706 0.394 0.958
O 4c 0.786 0.190 0.953
Eu has 8 O at 2.28–2.60 Å; As has 4 O at 1.63–1.73 Å; W has 5 or 6 O at 1.74–2.27 Å (uncounted ones from 2.31).

The relaxation of S4 on the coarser k-mesh, printed by the script:
step   energy/eV  volume/Å³  force/(eV/Å)  pressure/GPa  cycles
   1  -788.83328    660.198        0.3554         1.748      44
   2  -788.75649    673.483        0.3261         0.221      26
   3  -788.86799    664.896        0.1116        -0.442      28
   4  -788.86688     660.48        0.1437         -0.26      20
   5  -788.87891    661.104        0.0621          0.16      17
   6  -788.87491    660.814        0.0716         0.163      18
   7  -788.88699    661.914        0.0275         0.003      18

VASP's OSZICAR for S4, on the final 4×4×2 k-mesh:
       N       E                     dE             d eps       ncg     rms          rms(c)
DAV:   1    -0.788957707316E+03   -0.78896E+03   -0.76282E-04 26175   0.406E-02    0.323E-02
DAV:   2    -0.788957706645E+03    0.67024E-06   -0.34331E-05 16095   0.196E-02    0.266E-02
DAV:   3    -0.788957706220E+03    0.42556E-06   -0.73803E-06 12495   0.218E-02    0.159E-02
DAV:   4    -0.788957706191E+03    0.29140E-07   -0.29930E-06 11310   0.795E-03    0.175E-02
DAV:   5    -0.788957706215E+03   -0.24236E-07   -0.18063E-06 10860   0.629E-03
   1 F= -.78895771E+03 E0= -.78895771E+03  d E =-.191952E-13  mag=    12.0000

S5, as DFT relaxed it:
P1; a 6.450, b 7.526, c 7.824, α 74.1, β 85.4, γ 66.2
Eu 0.547 0.930 0.144
As 0.343 0.942 0.587
As 0.615 0.452 0.514
As 0.103 0.377 0.852
W 0.801 0.007 0.664
W 0.054 0.585 0.390
W 0.535 0.489 0.943
O 0.846 0.467 0.941
O 0.093 0.012 0.694
O 0.337 0.578 0.455
O 0.231 0.533 0.865
O 0.722 0.618 0.395
O 0.475 0.089 0.610
O 0.146 0.411 0.271
O 0.577 0.255 0.089
O 0.252 0.141 0.956
O 0.747 0.241 0.443
O 0.306 0.972 0.373
O 0.937 0.817 0.228
O 0.502 0.701 0.696
O 0.652 0.324 0.734
O 0.760 0.911 0.889
O 0.902 0.804 0.573
O 0.457 0.663 0.071
O 0.054 0.406 0.635
Eu has 7 O at 2.24–2.52 Å; As has 4 O at 1.64–1.71 Å; W has 5 or 6 O at 1.70–2.22 Å, not counting any longer bonds.

The relaxation of S5 on the coarser k-mesh, printed by the script:
step   energy/eV  volume/Å³  force/(eV/Å)  pressure/GPa  cycles
   1  -394.26758    335.181        0.3636          1.32      43
   2  -394.24336     328.52        0.3662         2.364      27
   3  -394.29954    334.261        0.1593         0.004      20
   4  -394.28051    333.393         0.223         -0.59      20
   5    -394.302    333.997        0.0972        -0.205      19
   6  -394.30269    333.504        0.0841         0.016      19
   7  -394.30498    333.908         0.038        -0.117      21

VASP's OSZICAR for S5, on the final 4×4×3 k-mesh:
       N       E                     dE             d eps       ncg     rms          rms(c)
DAV:   1     0.461253885055E+04    0.46125E+04   -0.94113E+04 24784   0.555E+03
DAV:   2     0.988913526579E+03   -0.36236E+04   -0.32743E+04 18184   0.177E+03
DAV:   3    -0.306579228104E+03   -0.12955E+04   -0.11857E+04 19552   0.526E+02
DAV:   4    -0.488329251968E+03   -0.18175E+03   -0.17725E+03 19608   0.205E+02
DAV:   5    -0.499095388970E+03   -0.10766E+02   -0.10596E+02 21344   0.552E+01
DAV:   6    -0.499594163127E+03   -0.49877E+00   -0.49519E+00 23064   0.109E+01    0.932E+01
DAV:   7    -0.401371410364E+03    0.98223E+02   -0.33793E+01 25640   0.401E+01    0.802E+01
DAV:   8    -0.394026159759E+03    0.73453E+01   -0.56004E+01 25176   0.390E+01    0.712E+01
DAV:   9    -0.394187144303E+03   -0.16098E+00   -0.18671E+01 21400   0.367E+01    0.497E+01
DAV:  10    -0.394116963836E+03    0.70180E-01   -0.20115E+00 23152   0.100E+01    0.242E+01
DAV:  11    -0.394407965429E+03   -0.29100E+00   -0.12388E+00 22512   0.117E+01    0.150E+01
DAV:  12    -0.394606815938E+03   -0.19885E+00   -0.12039E+00 24600   0.738E+00    0.219E+01
DAV:  13    -0.394369288969E+03    0.23753E+00   -0.43057E-01 22440   0.804E+00    0.158E+01
DAV:  14    -0.394360891548E+03    0.83974E-02   -0.83376E-02 20184   0.140E+00    0.102E+01
DAV:  15    -0.394325202737E+03    0.35689E-01   -0.19647E-01 22048   0.681E+00    0.470E+00
DAV:  16    -0.394330867090E+03   -0.56644E-02   -0.60472E-02 24024   0.111E+00    0.415E+00
DAV:  17    -0.394328669800E+03    0.21973E-02   -0.40627E-02 23984   0.166E+00    0.213E+00
DAV:  18    -0.394330043682E+03   -0.13739E-02   -0.79631E-03 23232   0.401E-01    0.221E+00
DAV:  19    -0.394329813493E+03    0.23019E-03   -0.15308E-03 26720   0.202E-01    0.211E+00
DAV:  20    -0.394329736146E+03    0.77347E-04   -0.11686E-03 23640   0.343E-01    0.182E+00
DAV:  21    -0.394326882220E+03    0.28539E-02   -0.55263E-02 22784   0.258E+00    0.604E+00
DAV:  22    -0.394322977335E+03    0.39049E-02   -0.19240E-02 22352   0.122E+00    0.461E+00
DAV:  23    -0.394325191198E+03   -0.22139E-02   -0.38554E-03 21208   0.367E-01    0.439E+00
DAV:  24    -0.394324557948E+03    0.63325E-03   -0.20314E-04 23032   0.107E-01    0.454E+00
DAV:  25    -0.394331393681E+03   -0.68357E-02   -0.30141E-02 22272   0.144E+00    0.739E-01
DAV:  26    -0.394334505654E+03   -0.31120E-02   -0.12219E-02 24048   0.690E-01    0.103E+00
DAV:  27    -0.394334901947E+03   -0.39629E-03   -0.71590E-04 20064   0.198E-01    0.873E-01
DAV:  28    -0.394334912530E+03   -0.10584E-04   -0.51455E-05 15824   0.520E-02    0.914E-01
DAV:  29    -0.394335407950E+03   -0.49542E-03   -0.63714E-04 21648   0.177E-01    0.514E-01
DAV:  30    -0.394335857691E+03   -0.44974E-03   -0.96543E-04 21936   0.224E-01    0.442E-01
DAV:  31    -0.394336141957E+03   -0.28427E-03   -0.45060E-04 21360   0.161E-01    0.358E-01
DAV:  32    -0.394335862116E+03    0.27984E-03   -0.18318E-04 19640   0.203E-01    0.264E-01
DAV:  33    -0.394335658731E+03    0.20338E-03   -0.18071E-04 21080   0.133E-01    0.247E-01
DAV:  34    -0.394335563023E+03    0.95709E-04   -0.67370E-05 18496   0.904E-02    0.213E-01
DAV:  35    -0.394335490282E+03    0.72741E-04   -0.68724E-05 18168   0.999E-02    0.171E-01
DAV:  36    -0.394335448502E+03    0.41779E-04   -0.78899E-05 17512   0.990E-02    0.150E-01
DAV:  37    -0.394335385318E+03    0.63185E-04   -0.12108E-04 18784   0.140E-01    0.183E-01
DAV:  38    -0.394335387675E+03   -0.23569E-05   -0.14318E-04 19984   0.107E-01    0.144E-01
DAV:  39    -0.394335385161E+03    0.25140E-05   -0.22727E-04 19176   0.197E-01    0.255E-01
DAV:  40    -0.394335406924E+03   -0.21764E-04   -0.91621E-05 20208   0.427E-02    0.149E-01
DAV:  41    -0.394335408840E+03   -0.19154E-05   -0.31129E-06 10240   0.119E-02
   1 F= -.39433541E+03 E0= -.39433541E+03  d E =-.927033E-43  mag=     6.0048

S6, as DFT relaxed it:
Cm; a 7.605, b 13.101, c 6.470, α 90.0, β 90.4, γ 90.0
Eu 2a 0.433 0.000 0.778
As 4b 0.288 0.750 0.999
As 2a 0.681 0.000 0.352
W 2a 0.912 0.000 0.986
W 4b 0.647 0.263 0.508
O 4b 0.229 0.116 0.553
O 4b 0.415 0.285 0.507
O 4b 0.592 0.100 0.483
O 4b 0.656 0.220 0.794
O 2a 0.788 0.000 0.758
O 2a 0.633 0.000 0.094
O 4b 0.664 0.247 0.216
O 4b 0.422 0.649 0.020
O 2a 0.131 0.000 0.908
O 4b 0.384 0.861 0.981
O 2a 0.903 0.000 0.307
Eu has 9 O at 2.28–2.70 Å; As has 4 O at 1.63–1.71 Å; W has 6 O at 1.73–2.24 Å.

The relaxation of S6 on the coarser k-mesh, printed by the script:
step   energy/eV  volume/Å³  force/(eV/Å)  pressure/GPa  cycles
   1  -394.21226    322.638        0.4673         1.417      42
   2  -394.23121    322.584        0.2188         0.203      22
   3  -394.23308    321.646        0.2128        -0.589      18
   4  -394.25095    322.708        0.1075         0.064      17
   5  -394.24304    322.353        0.2444        -0.105      24
   6   -394.2593    322.438        0.0699         0.026      17
   7   -394.2595    322.304        0.0172         0.003      17

VASP's OSZICAR for S6, on the final 4×4×4 k-mesh:
       N       E                     dE             d eps       ncg     rms          rms(c)
DAV:   1     0.453860603890E+04    0.45386E+04   -0.94387E+04 23016   0.561E+03
DAV:   2     0.951841284656E+03   -0.35868E+04   -0.32414E+04 16616   0.174E+03
DAV:   3    -0.315444212502E+03   -0.12673E+04   -0.11577E+04 18112   0.521E+02
DAV:   4    -0.489543048857E+03   -0.17410E+03   -0.16980E+03 18232   0.201E+02
DAV:   5    -0.499446015100E+03   -0.99030E+01   -0.97417E+01 19712   0.527E+01
DAV:   6    -0.499907477931E+03   -0.46146E+00   -0.45809E+00 21304   0.105E+01    0.907E+01
DAV:   7    -0.401626274159E+03    0.98281E+02   -0.33740E+01 23048   0.386E+01    0.798E+01
DAV:   8    -0.394068139420E+03    0.75581E+01   -0.52958E+01 23072   0.376E+01    0.670E+01
DAV:   9    -0.394681300310E+03   -0.61316E+00   -0.15862E+01 20080   0.465E+01    0.427E+01
DAV:  10    -0.394434354976E+03    0.24695E+00   -0.36239E+00 21304   0.991E+00    0.210E+01
DAV:  11    -0.394383728586E+03    0.50626E-01   -0.80294E-01 21568   0.549E+00    0.872E+00
DAV:  12    -0.394235029607E+03    0.14870E+00   -0.56673E-01 22480   0.830E+00    0.928E+00
DAV:  13    -0.394256756130E+03   -0.21727E-01   -0.27111E-01 22896   0.362E+00    0.126E+01
DAV:  14    -0.394268716329E+03   -0.11960E-01   -0.42858E-02 23968   0.102E+00    0.126E+01
DAV:  15    -0.394286224751E+03   -0.17508E-01   -0.18881E-02 23880   0.115E+00    0.995E+00
DAV:  16    -0.394308799813E+03   -0.22575E-01   -0.10567E-01 21584   0.259E+00    0.507E+00
DAV:  17    -0.394290847276E+03    0.17953E-01   -0.18100E-01 21168   0.410E+00    0.314E+00
DAV:  18    -0.394288675290E+03    0.21720E-02   -0.35532E-02 21672   0.149E+00    0.996E-01
DAV:  19    -0.394291536742E+03   -0.28615E-02   -0.84296E-03 23208   0.801E-01    0.155E+00
DAV:  20    -0.394292013942E+03   -0.47720E-03   -0.18176E-03 21336   0.293E-01    0.125E+00
DAV:  21    -0.394292412788E+03   -0.39885E-03   -0.55829E-04 22320   0.181E-01    0.122E+00
DAV:  22    -0.394293138704E+03   -0.72592E-03   -0.81391E-04 21384   0.318E-01    0.130E+00
DAV:  23    -0.394292627239E+03    0.51147E-03   -0.33936E-03 20136   0.728E-01    0.730E-01
DAV:  24    -0.394292376235E+03    0.25100E-03   -0.19555E-03 21248   0.295E-01    0.449E-01
DAV:  25    -0.394292485598E+03   -0.10936E-03   -0.25126E-04 20184   0.126E-01    0.468E-01
DAV:  26    -0.394292524167E+03   -0.38569E-04   -0.11088E-04 19104   0.851E-02    0.369E-01
DAV:  27    -0.394292639145E+03   -0.11498E-03   -0.45187E-04 19200   0.289E-01    0.141E-01
DAV:  28    -0.394292645132E+03   -0.59862E-05   -0.99562E-05 14488   0.478E-02    0.200E-01
DAV:  29    -0.394292641883E+03    0.32483E-05   -0.11183E-05 10936   0.440E-02
   1 F= -.39429264E+03 E0= -.39429264E+03  d E =-.562658E-12  mag=     5.9996

S9, as DFT relaxed it:
P1; a 7.322, b 7.619, c 11.948, α 89.0, β 80.8, γ 88.5
Eu 0.925 0.837 0.032
Eu 0.424 0.838 0.515
As 0.890 0.414 0.174
As 0.272 0.510 0.310
As 0.528 0.150 0.047
As 0.381 0.420 0.676
As 0.764 0.658 0.814
As 0.035 0.160 0.546
W 0.570 0.315 0.409
W 0.413 0.601 0.019
W 0.164 0.067 0.270
W 0.048 0.304 0.905
W 0.922 0.609 0.522
W 0.663 0.095 0.765
O 0.000 0.128 0.410
O 0.880 0.345 0.042
O 0.297 0.595 0.179
O 0.338 0.075 0.131
O 0.053 0.561 0.367
O 0.697 0.337 0.256
O 0.603 0.723 0.043
O 0.292 0.919 0.343
O 0.713 0.052 0.083
O 0.439 0.579 0.382
O 0.894 0.628 0.172
O 0.752 0.755 0.484
O 0.074 0.309 0.214
O 0.334 0.290 0.326
O 0.592 0.089 0.427
O 0.744 0.412 0.473
O 0.009 0.946 0.209
O 0.523 0.369 0.059
O 0.504 0.100 0.910
O 0.393 0.338 0.544
O 0.800 0.600 0.678
O 0.841 0.083 0.627
O 0.548 0.584 0.861
O 0.190 0.334 0.752
O 0.105 0.738 0.543
O 0.785 0.881 0.830
O 0.217 0.054 0.580
O 0.934 0.588 0.884
O 0.394 0.633 0.665
O 0.244 0.761 0.996
O 0.564 0.315 0.723
O 0.847 0.239 0.830
O 0.098 0.088 0.940
O 0.232 0.423 0.959
O 0.521 0.966 0.697
O 0.036 0.379 0.564
Eu has 7 or 8 O at 2.25–2.61 Å; As has 4 O at 1.63–1.74 Å; W has 5 or 6 O at 1.73–2.24 Å (uncounted ones from 2.30).

The relaxation of S9 on the coarser k-mesh, printed by the script:
step   energy/eV  volume/Å³  force/(eV/Å)  pressure/GPa  cycles
   1  -788.58852    655.635        0.3974         1.743       5
   2  -788.64252    657.128         0.153        -0.061      18
   3  -788.61604    659.412        0.2737        -0.696      20
   4  -788.65973    657.891        0.0792         0.058      20
   5  -788.63947    657.671        0.1733         0.024      19
   6  -788.66389     657.75        0.0495         0.041      19
   7  -788.66117    657.708        0.0707        -0.075      16
   8  -788.66609    657.725        0.0208        -0.035      17

VASP's OSZICAR for S9, on the final 3×3×2 k-mesh:
       N       E                     dE             d eps       ncg     rms          rms(c)
DAV:   1    -0.788680404002E+03   -0.78868E+03   -0.49032E-04 18045   0.334E-02    0.202E-02
DAV:   2    -0.788680404141E+03   -0.13954E-06   -0.14277E-05 10470   0.152E-02    0.173E-02
DAV:   3    -0.788680403046E+03    0.10955E-05   -0.42997E-06  8415   0.183E-02    0.110E-02
DAV:   4    -0.788680403467E+03   -0.42079E-06   -0.31952E-06  7440   0.798E-03    0.113E-02
DAV:   5    -0.788680403664E+03   -0.19758E-06   -0.14972E-06  7200   0.662E-03
   1 F= -.78868040E+03 E0= -.78868040E+03  d E =-.151829E-17  mag=    12.0000

S16, as DFT relaxed it:
P1; a 6.100, b 7.670, c 8.508, α 91.8, β 101.3, γ 112.8
Eu 0.498 0.588 0.458
As 0.955 0.665 0.196
As 0.562 0.430 0.872
As 0.068 0.969 0.681
W 0.235 0.145 0.115
W 0.617 0.108 0.584
W 0.566 0.976 0.952
O 0.881 0.749 0.617
O 0.528 0.900 0.740
O 0.450 0.507 0.712
O 0.840 0.597 0.985
O 0.481 0.762 0.025
O 0.948 0.137 0.684
O 0.119 0.903 0.193
O 0.904 0.084 0.013
O 0.217 0.979 0.878
O 0.275 0.281 0.290
O 0.536 0.131 0.127
O 0.347 0.356 0.987
O 0.679 0.324 0.505
O 0.716 0.628 0.273
O 0.573 0.932 0.431
O 0.141 0.571 0.279
O 0.640 0.248 0.826
O 0.270 0.059 0.563
Eu has 6 O at 2.21–2.52 Å; As has 4 O at 1.63–1.77 Å; W has 5 or 6 O at 1.70–2.25 Å (uncounted ones from 2.30).

The relaxation of S16 on the coarser k-mesh, printed by the script:
step   energy/eV  volume/Å³  force/(eV/Å)  pressure/GPa  cycles
   1  -393.99816    356.891         0.362         1.614      39
   2  -393.97648    349.781        0.3766          2.36      23
   3  -394.03489    358.137        0.0917        -0.092      22
   4  -394.03518    356.836        0.0855        -0.022      24
   5  -394.03748    357.462        0.0509        -0.018      21
   6   -394.0375    357.306        0.0303         0.024      17

VASP's OSZICAR for S16, on the final 4×4×3 k-mesh:
       N       E                     dE             d eps       ncg     rms          rms(c)
DAV:   1     0.456867715247E+04    0.45687E+04   -0.94201E+04 24448   0.541E+03
DAV:   2     0.986997730996E+03   -0.35817E+04   -0.32409E+04 18864   0.177E+03
DAV:   3    -0.305242113281E+03   -0.12922E+04   -0.11839E+04 19752   0.527E+02
DAV:   4    -0.488266965848E+03   -0.18302E+03   -0.17884E+03 19584   0.203E+02
DAV:   5    -0.498966141233E+03   -0.10699E+02   -0.10536E+02 21296   0.552E+01
DAV:   6    -0.499462342897E+03   -0.49620E+00   -0.49274E+00 22880   0.109E+01    0.931E+01
DAV:   7    -0.400883242455E+03    0.98579E+02   -0.34906E+01 25080   0.381E+01    0.821E+01
DAV:   8    -0.393117059372E+03    0.77662E+01   -0.47680E+01 25112   0.354E+01    0.707E+01
DAV:   9    -0.393930153692E+03   -0.81309E+00   -0.11277E+01 21304   0.343E+01    0.458E+01
DAV:  10    -0.393973980410E+03   -0.43827E-01   -0.36739E+00 23552   0.120E+01    0.206E+01
DAV:  11    -0.394030824443E+03   -0.56844E-01   -0.85669E-01 23864   0.708E+00    0.116E+01
DAV:  12    -0.394060752879E+03   -0.29928E-01   -0.30618E-01 24544   0.501E+00    0.969E+00
DAV:  13    -0.394041886305E+03    0.18867E-01   -0.22051E-01 23464   0.550E+00    0.545E+00
DAV:  14    -0.394052315692E+03   -0.10429E-01   -0.71474E-02 23472   0.145E+00    0.198E+00
DAV:  15    -0.394038640704E+03    0.13675E-01   -0.33960E-02 23080   0.246E+00    0.185E+00
DAV:  16    -0.394036953946E+03    0.16868E-02   -0.20233E-02 24864   0.107E+00    0.947E-01
DAV:  17    -0.394036411860E+03    0.54209E-03   -0.38255E-03 24720   0.403E-01    0.763E-01
DAV:  18    -0.394035477812E+03    0.93405E-03   -0.40156E-03 24680   0.396E-01    0.329E-01
DAV:  19    -0.394036393876E+03   -0.91606E-03   -0.41984E-03 24856   0.238E-01    0.321E-01
DAV:  20    -0.394036572803E+03   -0.17893E-03   -0.25793E-04 22584   0.814E-02    0.363E-01
DAV:  21    -0.394036657489E+03   -0.84686E-04   -0.60910E-05 15920   0.465E-02    0.338E-01
DAV:  22    -0.394037170657E+03   -0.51317E-03   -0.17705E-03 20624   0.344E-01    0.225E-01
DAV:  23    -0.394037246368E+03   -0.75711E-04   -0.17153E-03 22064   0.348E-01    0.263E-01
DAV:  24    -0.394037353145E+03   -0.10678E-03   -0.22024E-04 19536   0.111E-01    0.238E-01
DAV:  25    -0.394037404944E+03   -0.51799E-04   -0.11827E-04 14592   0.921E-02    0.148E-01
DAV:  26    -0.394037453507E+03   -0.48563E-04   -0.79593E-05 18720   0.882E-02    0.696E-02
DAV:  27    -0.394037474499E+03   -0.20992E-04   -0.17763E-05 13152   0.361E-02    0.575E-02
DAV:  28    -0.394037491940E+03   -0.17441E-04   -0.10128E-05 10840   0.355E-02    0.358E-02
DAV:  29    -0.394037507932E+03   -0.15992E-04   -0.18073E-05  9968   0.373E-02    0.339E-02
DAV:  30    -0.394037519666E+03   -0.11734E-04   -0.10199E-05  9096   0.258E-02    0.256E-02
DAV:  31    -0.394037533085E+03   -0.13419E-04   -0.85043E-06 10152   0.268E-02    0.215E-02
DAV:  32    -0.394037549465E+03   -0.16379E-04   -0.12707E-05 11048   0.335E-02    0.228E-02
DAV:  33    -0.394037557934E+03   -0.84691E-05   -0.70149E-06  8832   0.198E-02    0.188E-02
DAV:  34    -0.394037563328E+03   -0.53940E-05   -0.43894E-06  8720   0.132E-02
   1 F= -.39403756E+03 E0= -.39403756E+03  d E =-.249626E-11  mag=     6.0000

S20, as DFT relaxed it:
P1; a 6.408, b 7.471, c 7.690, α 78.0, β 80.6, γ 84.1
Eu 0.061 0.555 0.529
As 0.557 0.031 0.957
As 0.201 0.097 0.415
As 0.993 0.372 0.996
W 0.063 0.907 0.079
W 0.459 0.736 0.708
W 0.481 0.421 0.139
O 0.933 0.526 0.822
O 0.559 0.256 0.938
O 0.086 0.249 0.538
O 0.280 0.885 0.532
O 0.550 0.975 0.758
O 0.776 0.382 0.161
O 0.171 0.816 0.886
O 0.769 0.923 0.051
O 0.056 0.168 0.937
O 0.026 0.710 0.248
O 0.358 0.934 0.108
O 0.026 0.054 0.290
O 0.403 0.537 0.314
O 0.340 0.542 0.684
O 0.523 0.616 0.942
O 0.704 0.707 0.576
O 0.433 0.180 0.295
O 0.190 0.421 0.096
Eu has 6 O at 2.24–2.53 Å; As has 4 O at 1.64–1.73 Å; W has 6 O at 1.73–2.22 Å.

The relaxation of S20 on the coarser k-mesh, printed by the script:
step   energy/eV  volume/Å³  force/(eV/Å)  pressure/GPa  cycles
   1   -394.0495    377.171         0.469         1.503      44
   2  -394.02252    369.668        0.4892         2.306      30
   3  -394.08531    377.369        0.1527        -0.094      25
   4  -394.07571    377.275        0.2067        -0.535      30
   5  -394.09434    375.568        0.0595         0.128      31
   6  -394.09697    375.657        0.0492        -0.038      19
   7  -394.09977    374.993        0.0445        -0.107      18
   8  -394.10214    372.773        0.0819        -0.064      18
   9  -394.10674    370.741        0.0945        -0.145      21
  10  -394.11207    366.097        0.2459        -0.365      32
  11  -394.11718    362.845         0.215        -0.187      24
  12  -394.12435      358.5        0.1944        -0.073      39
  13  -394.13034    356.396        0.1274         0.097      22
  14  -394.11961    351.475        0.2641        -0.387      29
  15  -394.13119    355.061        0.1493         0.154      19
  16  -394.13475    354.863        0.0472         0.008      18
  17   -394.1317    354.134        0.1432        -0.109      23
  18  -394.13558    354.353        0.0199        -0.043      15

VASP's OSZICAR for S20, on the final 4×3×3 k-mesh:
       N       E                     dE             d eps       ncg     rms          rms(c)
DAV:   1     0.457643066932E+04    0.45764E+04   -0.94197E+04 17872   0.543E+03
DAV:   2     0.989689649215E+03   -0.35867E+04   -0.32432E+04 13728   0.177E+03
DAV:   3    -0.306466059142E+03   -0.12962E+04   -0.11866E+04 14512   0.528E+02
DAV:   4    -0.489716405890E+03   -0.18325E+03   -0.17917E+03 14240   0.203E+02
DAV:   5    -0.500182609927E+03   -0.10466E+02   -0.10316E+02 15688   0.550E+01
DAV:   6    -0.500649880702E+03   -0.46727E+00   -0.46414E+00 16704   0.107E+01    0.924E+01
DAV:   7    -0.401742361240E+03    0.98908E+02   -0.34017E+01 18912   0.401E+01    0.801E+01
DAV:   8    -0.393465131597E+03    0.82772E+01   -0.55808E+01 18080   0.381E+01    0.692E+01
DAV:   9    -0.394031531758E+03   -0.56640E+00   -0.17473E+01 15944   0.399E+01    0.466E+01
DAV:  10    -0.394006700586E+03    0.24831E-01   -0.24574E+00 16920   0.956E+00    0.208E+01
DAV:  11    -0.394221348385E+03   -0.21465E+00   -0.11995E+00 16504   0.992E+00    0.121E+01
DAV:  12    -0.394226089298E+03   -0.47409E-02   -0.94286E-01 17928   0.891E+00    0.141E+01
DAV:  13    -0.394166815384E+03    0.59274E-01   -0.70904E-01 17144   0.903E+00    0.112E+01
DAV:  14    -0.394190557820E+03   -0.23742E-01   -0.64425E-02 16704   0.301E+00    0.514E+00
DAV:  15    -0.394179356290E+03    0.11202E-01   -0.74768E-02 17504   0.339E+00    0.294E+00
DAV:  16    -0.394173667843E+03    0.56884E-02   -0.53190E-02 18184   0.138E+00    0.155E+00
DAV:  17    -0.394170130906E+03    0.35369E-02   -0.14481E-02 18880   0.936E-01    0.162E+00
DAV:  18    -0.394170039962E+03    0.90943E-04   -0.50408E-03 18200   0.512E-01    0.110E+00
DAV:  19    -0.394167892042E+03    0.21479E-02   -0.34647E-03 16672   0.656E-01    0.808E-01
DAV:  20    -0.394163928178E+03    0.39639E-02   -0.66947E-03 16120   0.117E+00    0.938E-01
DAV:  21    -0.394166511277E+03   -0.25831E-02   -0.68020E-03 16816   0.666E-01    0.451E-01
DAV:  22    -0.394166575528E+03   -0.64251E-04   -0.45015E-04 15248   0.901E-02    0.484E-01
DAV:  23    -0.394166914279E+03   -0.33875E-03   -0.23069E-04 14384   0.130E-01    0.505E-01
DAV:  24    -0.394166981365E+03   -0.67086E-04   -0.93385E-05 15064   0.599E-02    0.578E-01
DAV:  25    -0.394167055746E+03   -0.74381E-04   -0.31658E-05  8936   0.340E-02    0.517E-01
DAV:  26    -0.394167219688E+03   -0.16394E-03   -0.12281E-04 13512   0.709E-02    0.454E-01
DAV:  27    -0.394167769451E+03   -0.54976E-03   -0.13103E-03 15944   0.259E-01    0.388E-01
DAV:  28    -0.394168095857E+03   -0.32641E-03   -0.47678E-03 16504   0.526E-01    0.556E-01
DAV:  29    -0.394168052537E+03    0.43320E-04   -0.12015E-03 15784   0.246E-01    0.903E-01
DAV:  30    -0.394168178851E+03   -0.12631E-03   -0.37172E-04 15744   0.136E-01    0.671E-01
DAV:  31    -0.394168275132E+03   -0.96281E-04   -0.24343E-04 13872   0.987E-02    0.465E-01
DAV:  32    -0.394168299974E+03   -0.24842E-04   -0.39921E-05  9720   0.407E-02    0.429E-01
DAV:  33    -0.394168323571E+03   -0.23597E-04   -0.14554E-05  8072   0.335E-02    0.409E-01
DAV:  34    -0.394168313411E+03    0.10160E-04   -0.54147E-05 10192   0.902E-02    0.449E-01
DAV:  35    -0.394168322026E+03   -0.86150E-05   -0.73745E-05 13680   0.764E-02    0.330E-01
DAV:  36    -0.394168328655E+03   -0.66290E-05   -0.26609E-05  9712   0.323E-02
   1 F= -.39416833E+03 E0= -.39416833E+03  d E =-.180775E-15  mag=     6.0000

S575, as DFT relaxed it:
P1; a 4.919, b 7.461, c 8.734, α 92.8, β 106.3, γ 103.8
Eu 0.913 0.705 0.920
As 0.573 0.484 0.533
As 0.364 0.064 0.330
As 0.034 0.609 0.302
W 0.196 0.367 0.799
W 0.931 0.919 0.588
W 0.766 0.173 0.062
O 0.629 0.941 0.394
O 0.228 0.007 0.499
O 0.782 0.458 0.153
O 0.762 0.971 0.954
O 0.349 0.540 0.343
O 0.160 0.868 0.772
O 0.089 0.809 0.212
O 0.841 0.464 0.713
O 0.466 0.241 0.882
O 0.897 0.125 0.684
O 0.606 0.287 0.425
O 0.269 0.385 0.597
O 0.443 0.086 0.142
O 0.034 0.330 0.973
O 0.620 0.718 0.628
O 0.046 0.158 0.249
O 0.408 0.595 0.894
O 0.916 0.644 0.464
Eu has 6 O at 2.23–2.57 Å; As has 4 or 6 O at 1.66–2.08 Å; W has 6 O at 1.74–2.24 Å.

The relaxation of S575 on the coarser k-mesh, printed by the script:
step   energy/eV  volume/Å³  force/(eV/Å)  pressure/GPa  cycles
   1  -393.93988    293.833        0.5405         2.711      46
   2  -394.00747    295.853        0.2706         0.129      31
   3  -394.00262    297.603        0.1848        -0.585      22
   4   -394.0174     297.28        0.0784        -0.085      22
   5  -394.02014    296.494        0.0381        -0.002      12

VASP's OSZICAR for S575, on the final 5×3×3 k-mesh:
       N       E                     dE             d eps       ncg     rms          rms(c)
DAV:   1     0.465675851545E+04    0.46568E+04   -0.94331E+04 22096   0.576E+03
DAV:   2     0.968526307158E+03   -0.36882E+04   -0.33330E+04 15456   0.174E+03
DAV:   3    -0.313801002979E+03   -0.12823E+04   -0.11715E+04 17224   0.527E+02
DAV:   4    -0.488778367791E+03   -0.17498E+03   -0.17004E+03 17528   0.204E+02
DAV:   5    -0.498746383639E+03   -0.99680E+01   -0.97844E+01 19032   0.529E+01
DAV:   6    -0.499185096435E+03   -0.43871E+00   -0.43549E+00 20384   0.101E+01    0.914E+01
DAV:   7    -0.401755457060E+03    0.97430E+02   -0.33217E+01 21192   0.341E+01    0.802E+01
DAV:   8    -0.393442157722E+03    0.83133E+01   -0.46767E+01 21352   0.368E+01    0.676E+01
DAV:   9    -0.394193432933E+03   -0.75128E+00   -0.99370E+00 18960   0.468E+01    0.443E+01
DAV:  10    -0.394009018401E+03    0.18441E+00   -0.27350E+00 20224   0.109E+01    0.185E+01
DAV:  11    -0.393997372094E+03    0.11646E-01   -0.96713E-01 20592   0.805E+00    0.817E+00
DAV:  12    -0.394018984483E+03   -0.21612E-01   -0.85580E-01 21920   0.711E+00    0.125E+01
DAV:  13    -0.394013909834E+03    0.50746E-02   -0.61568E-01 21424   0.746E+00    0.830E+00
DAV:  14    -0.394023561165E+03   -0.96513E-02   -0.87363E-02 19752   0.290E+00    0.337E+00
DAV:  15    -0.394033309663E+03   -0.97485E-02   -0.38888E-02 23032   0.166E+00    0.277E+00
DAV:  16    -0.394022519512E+03    0.10790E-01   -0.39302E-02 21376   0.158E+00    0.118E+00
DAV:  17    -0.394018148373E+03    0.43711E-02   -0.19469E-02 20800   0.150E+00    0.104E+00
DAV:  18    -0.394018863006E+03   -0.71463E-03   -0.10378E-02 20912   0.586E-01    0.795E-01
DAV:  19    -0.394019923788E+03   -0.10608E-02   -0.25931E-03 22856   0.365E-01    0.513E-01
DAV:  20    -0.394020621897E+03   -0.69811E-03   -0.93760E-04 21400   0.182E-01    0.403E-01
DAV:  21    -0.394021677848E+03   -0.10560E-02   -0.23437E-03 17992   0.336E-01    0.288E-01
DAV:  22    -0.394022026151E+03   -0.34830E-03   -0.10200E-03 19080   0.261E-01    0.224E-01
DAV:  23    -0.394022272709E+03   -0.24656E-03   -0.62255E-04 19184   0.260E-01    0.138E-01
DAV:  24    -0.394022384072E+03   -0.11136E-03   -0.31235E-04 17736   0.173E-01    0.906E-02
DAV:  25    -0.394022451390E+03   -0.67318E-04   -0.17400E-04 14424   0.116E-01    0.120E-01
DAV:  26    -0.394022495262E+03   -0.43872E-04   -0.52675E-05 13312   0.483E-02    0.107E-01
DAV:  27    -0.394022562092E+03   -0.66830E-04   -0.50821E-05 10328   0.618E-02    0.885E-02
DAV:  28    -0.394022646812E+03   -0.84721E-04   -0.13267E-04 12472   0.865E-02    0.607E-02
DAV:  29    -0.394022719059E+03   -0.72247E-04   -0.99066E-05 12752   0.814E-02    0.625E-02
DAV:  30    -0.394022742830E+03   -0.23771E-04   -0.19332E-05 10512   0.429E-02    0.484E-02
DAV:  31    -0.394022809000E+03   -0.66170E-04   -0.64161E-05 11104   0.898E-02    0.345E-02
DAV:  32    -0.394022854410E+03   -0.45410E-04   -0.49971E-05 12904   0.677E-02    0.341E-02
DAV:  33    -0.394022881720E+03   -0.27310E-04   -0.27578E-05 10504   0.526E-02    0.293E-02
DAV:  34    -0.394022899035E+03   -0.17315E-04   -0.16026E-05  9456   0.390E-02    0.267E-02
DAV:  35    -0.394022917195E+03   -0.18161E-04   -0.40706E-05 10616   0.583E-02    0.323E-02
DAV:  36    -0.394022928182E+03   -0.10986E-04   -0.30761E-05 11216   0.504E-02    0.260E-02
DAV:  37    -0.394022934238E+03   -0.60567E-05   -0.11476E-05  8456   0.269E-02
   1 F= -.39402293E+03 E0= -.39402293E+03  d E =-.924676E-12  mag=     5.9999

As2WO8, as DFT relaxed it:
P-1; a 4.808, b 5.828, c 9.113, α 91.4, β 96.5, γ 91.9
As 1a 0.000 0.000 0.000
As 2i 0.450 0.749 0.806
As 1f 0.500 0.000 0.500
W 2i 0.048 0.277 0.712
O 2i 0.323 0.493 0.846
O 2i 0.876 0.501 0.636
O 2i 0.271 0.979 0.869
O 2i 0.396 0.769 0.620
O 2i 0.784 0.776 0.885
O 2i 0.351 0.217 0.610
O 2i 0.871 0.224 0.889
O 2i 0.830 0.039 0.613
As has 4 or 6 O at 1.66–1.87 Å; W has 5 O at 1.69–2.07 Å, not counting any longer bonds.

The relaxation of As2WO8 on the coarser k-mesh, printed by the script:
step   energy/eV  volume/Å³  force/(eV/Å)  pressure/GPa  cycles
   1  -291.03073    251.492        0.3045         2.889      10
   2  -291.00591     256.55        0.2873         1.622      12
   3  -291.06623    254.164        0.0792        -0.343      10
   4  -291.06086    253.477        0.0803        -0.283      12
   5  -291.06876    253.592        0.0637         0.184      12
   6   -291.0735    253.508        0.0344         0.122      13

VASP's OSZICAR for As2WO8, on the final 5×4×3 k-mesh:
       N       E                     dE             d eps       ncg     rms          rms(c)
DAV:   1    -0.291575338903E+03   -0.29158E+03   -0.57705E+00 10460   0.223E+01    0.556E+01
DAV:   2    -0.291235163710E+03    0.34018E+00   -0.23960E+00 10964   0.149E+01    0.354E+01
DAV:   3    -0.292025243956E+03   -0.79008E+00   -0.22968E+00 12124   0.143E+01    0.780E+00
DAV:   4    -0.291079782940E+03    0.94546E+00   -0.17339E+00 11764   0.911E+00    0.144E+00
DAV:   5    -0.291092003211E+03   -0.12220E-01   -0.15873E-01  9436   0.182E+00    0.114E+00
DAV:   6    -0.291091525539E+03    0.47767E-03   -0.68870E-03 11500   0.487E-01    0.359E-01
DAV:   7    -0.291091396957E+03    0.12858E-03   -0.63514E-04 10948   0.153E-01    0.190E-01
DAV:   8    -0.291091371823E+03    0.25134E-04   -0.21947E-04 10436   0.112E-01    0.155E-01
DAV:   9    -0.291091373300E+03   -0.14767E-05   -0.11441E-04 10252   0.779E-02    0.316E-02
DAV:  10    -0.291091369734E+03    0.35655E-05   -0.84510E-06  4956   0.341E-02
   1 F= -.29109137E+03 E0= -.29109137E+03  d E =-.829415E-37

As2WO7, as DFT relaxed it:
P21/c; a 7.263, b 8.836, c 9.683, α 90.0, β 98.8, γ 90.0
As 4e 0.437 0.772 0.776
As 4e 0.166 0.791 0.996
W 4e 0.813 0.954 0.690
O 4e 0.833 0.660 0.049
O 4e 0.413 0.581 0.776
O 4e 0.378 0.851 0.924
O 4e 0.310 0.843 0.629
O 4e 0.112 0.858 0.379
O 4e 0.664 0.693 0.279
O 4e 0.010 0.570 0.314
As has 3 or 4 O at 1.67–1.93 Å; W has 5 O at 1.72–2.06 Å, not counting any longer bonds.

The relaxation of As2WO7 on the coarser k-mesh, printed by the script:
step   energy/eV  volume/Å³  force/(eV/Å)  pressure/GPa  cycles
   1  -552.04475    692.608        0.2962        -0.835      10
   2  -552.17511    678.842        0.3234         -0.58      12
   3  -552.36719    661.798        0.2969        -0.306      13
   4  -552.51392    646.247        0.2495        -0.281      12
   5  -552.60278     631.36        0.2195          0.01      13
   6  -552.65033    620.171        0.1289         0.054      12
   7  -552.65576     616.77        0.0786         0.098      11
   8  -552.65794    611.857        0.0732        -0.004      11
   9  -552.66087    614.015        0.0324        -0.033      12

VASP's OSZICAR for As2WO7, on the final 3×3×3 k-mesh:
       N       E                     dE             d eps       ncg     rms          rms(c)
DAV:   1    -0.552685086901E+03   -0.55269E+03   -0.89071E+00  5668   0.169E+01    0.774E+01
DAV:   2    -0.552664608975E+03    0.20478E-01   -0.56132E-01  6576   0.422E+00    0.481E+01
DAV:   3    -0.552691410008E+03   -0.26801E-01   -0.16720E-01  6712   0.255E+00    0.135E+00
DAV:   4    -0.552661167029E+03    0.30243E-01   -0.56776E-02  6640   0.179E+00    0.502E-01
DAV:   5    -0.552661920467E+03   -0.75344E-03   -0.14763E-02  7336   0.466E-01    0.273E-01
DAV:   6    -0.552661722918E+03    0.19755E-03   -0.10900E-03  6072   0.196E-01    0.150E-01
DAV:   7    -0.552661729599E+03   -0.66803E-05   -0.42210E-04  6008   0.908E-02    0.643E-02
DAV:   8    -0.552661717953E+03    0.11646E-04   -0.58372E-05  4928   0.618E-02
   1 F= -.55266172E+03 E0= -.55266172E+03  d E =-.257675E-16

Further known sources of error: the mesh of k-points or wave vectors.
